# Phonons of ZnF2 in DFT: Mg5Zn4O2F14

Calculated with VASP (r²SCAN+rVV10) and phonopy.

## The displacements

| Run | Atom | Displacement (Å) | Energy above the undisplaced cell (meV) | Restoring force over displacement (eV/Å²) | Electronic steps |
| --- | --- | --- | --- | --- | --- |
| 1 | F 1 | 0.0166 0.0000 0.0111 | 0.05 | 7.096 | 12 |
| 2 | Zn 65 | 0.0166 0.0000 0.0111 | 0.86 | 11.266 | 13 |
| 3 | F 1 | −0.0166 0.0000 −0.0111 | 0.04 | 7.293 | 12 |
| 4 | Zn 65 | −0.0166 0.0000 −0.0111 | 0.85 | 11.257 | 11 |

## The run that the report quotes

```
DAV:   7    -0.702010662380E+03   -0.29987E-04   -0.12241E-03  1560   0.568E-01    0.276E-02
DAV:   8    -0.702010745696E+03   -0.83315E-04   -0.23881E-04  1536   0.249E-01    0.128E-02
DAV:   9    -0.702010770875E+03   -0.25179E-04   -0.12430E-04  1168   0.128E-01    0.101E-02
DAV:  10    -0.702010766288E+03    0.45863E-05   -0.13107E-05   880   0.671E-02    0.693E-03
DAV:  11    -0.702010733084E+03    0.33204E-04   -0.96833E-06   776   0.464E-02    0.202E-03
DAV:  12    -0.702010722452E+03    0.10632E-04   -0.21959E-06   600   0.197E-02    0.165E-03
DAV:  13    -0.702010721174E+03    0.12786E-05   -0.20550E-06   600   0.979E-03
   1 F= -.70201072E+03 E0= -.70201072E+03  d E =-.594825E-15
```

```
  FREE ENERGIE OF THE ION-ELECTRON SYSTEM (eV)
  ---------------------------------------------------
  free  energy   TOTEN  =      -702.01072117 eV

  energy  without entropy=     -702.01072117  energy(sigma->0) =     -702.01072117
 POSITION                                       TOTAL-FORCE (eV/Angst)
 -----------------------------------------------------------------------------------
     -8.45026      0.92310      6.25056         0.003372      0.001894      0.001978
      0.92310      0.92310      3.12528         0.003552      0.005395     -0.000998
      0.92310      0.92310      6.25056         0.001151      0.001286     -0.000558
      0.92310      0.92310      9.37585         0.000626     -0.001076     -0.000425
     -3.76358      0.92310      6.25056        -0.001117      0.000648      0.000012
     -3.76358      0.92310      9.37585        -0.002024     -0.000099     -0.000414
      5.60979      0.92310      6.25056        -0.002822     -0.002651     -0.000404
     -3.76358      0.92310      3.12528        -0.001625     -0.001458      0.000815
      0.92310      5.60979     12.50113         0.008845      0.001122      0.013518
     -8.45026      5.60979      9.37585         0.032742      0.025768      0.044287
      0.92310      5.60979      6.25056        -0.000365     -0.000977     -0.005585
      0.92310      5.60979      9.37585         0.001189      0.000780     -0.002219
     -3.76358      5.60979      6.25056        -0.001568     -0.000932      0.001381
     -3.76358      5.60979      9.37585        -0.003701     -0.001416     -0.002231
     -3.76358      5.60979     12.50113        -0.007407     -0.001363     -0.002898
      5.60979      5.60979      9.37585        -0.003882     -0.001315      0.003748
     -7.95313      3.26644      7.81320         0.039129     -0.033030      0.006867
      1.42024      3.26644      4.68792        -0.001607      0.004727     -0.007301
      1.42024      3.26644      7.81320         0.000232     -0.000232     -0.001926
      1.42024      3.26644     10.93849         0.006945     -0.003962      0.001604
     -3.26644      3.26644      7.81320        -0.001699      0.000979     -0.000975
     -3.26644      3.26644     10.93849        -0.005312      0.000273     -0.005320
      6.10692      3.26644      7.81320        -0.005155     -0.002888      0.004955
     -3.26644      3.26644      4.68792         0.000595     -0.000206      0.001246
      1.42024      7.95313     14.06377         0.002828     -0.005581      0.004885
     -7.95313      7.95313     10.93849         0.001222     -0.005119     -0.003857
      1.42024      7.95313      7.81320         0.000130      0.000276     -0.001054
      1.42024      7.95313     10.93849         0.000861      0.000732     -0.000036
     -3.26644      7.95313      7.81320        -0.000405     -0.000774     -0.000227
     -3.26644      7.95313     10.93849        -0.002178      0.001871     -0.001899
     -3.26644      7.95313     14.06377        -0.005190      0.005603      0.000592
      6.10692      7.95313     10.93849         0.000465     -0.000643      0.001357
     -5.60979      3.76358      6.25056        -0.003583     -0.000947      0.003873
     -5.60979      3.76358      9.37585        -0.007104     -0.000977     -0.002867
      3.76358      3.76358      6.25056        -0.003427     -0.001032     -0.002382
      3.76358      3.76358      9.37585        -0.001205     -0.000523      0.001156
     -0.92310      3.76358      6.25056         0.001941      0.001211     -0.001821
     -0.92310      3.76358      9.37585         0.000238     -0.000478     -0.005951
     -0.92310      3.76358     12.50113         0.031015      0.022696      0.039834
     -0.92310      3.76358      3.12528         0.009581      0.001711      0.012525
      3.76358      8.45026     12.50113        -0.001380     -0.001263      0.000709
     -5.60979      8.45026      9.37585        -0.002356     -0.002431     -0.000344
     -5.60979      8.45026     12.50113        -0.001624      0.000103     -0.000782
      3.76358      8.45026      9.37585        -0.000755      0.000960      0.000183
     -0.92310      8.45026      6.25056         0.001574     -0.000625     -0.000559
     -0.92310      8.45026      9.37585         0.001849      0.001579     -0.000552
     -0.92310      8.45026     12.50113         0.004300      0.005755     -0.001113
     -0.92310      8.45026     15.62641         0.004193      0.002399      0.002033
     -6.10692      1.42024      7.81320        -0.006036      0.006263      0.000505
      3.26644      1.42024      4.68792        -0.002823      0.002505     -0.001924
      3.26644      1.42024      7.81320        -0.001122     -0.000216     -0.000412
      3.26644      1.42024     10.93849        -0.000273     -0.000166      0.001406
     -1.42024      1.42024      7.81320        -0.000041      0.000679     -0.001037
     -1.42024      1.42024     10.93849         0.001071     -0.004820     -0.003929
      7.95313      1.42024      7.81320         0.002573     -0.005005      0.004895
     -1.42024      1.42024      4.68792         0.000663      0.001029     -0.000268
      3.26644      6.10692     14.06377        -0.006009     -0.002707      0.004829
     -6.10692      6.10692     10.93849        -0.005902      0.000476     -0.005393
      3.26644      6.10692      7.81320        -0.002348      0.001152     -0.001086
      3.26644      6.10692     10.93849        -0.000119      0.000198      0.001370
     -1.42024      6.10692      7.81320        -0.000017     -0.000019     -0.001887
     -1.42024      6.10692     10.93849        -0.002239      0.005097     -0.007356
     -1.42024      6.10692     14.06377         0.036434     -0.029475      0.007524
      7.95313      6.10692     10.93849         0.006462     -0.003426      0.001506
      0.01664      4.68668     14.07487        -0.168514      0.031149     -0.153428
      0.00000      4.68668      4.68792        -0.018526     -0.007713      0.027909
      0.00000      4.68668      7.81320        -0.001990     -0.000971      0.005949
      0.00000      4.68668     10.93849        -0.018166     -0.007562      0.027789
     -4.68668      4.68668      7.81320         0.009468     -0.000462     -0.000656
     -4.68668      4.68668     10.93849         0.010750     -0.000683      0.007023
      4.68668      4.68668      7.81320         0.009405     -0.000418     -0.000648
      4.68668      4.68668     10.93849         0.002114      0.001723     -0.005884
      0.00000      0.00000      7.81320        -0.005389     -0.000451     -0.000687
     -0.00000      0.00000     10.93849        -0.005871      0.004863     -0.001216
      0.00000      0.00000      1.56264        -0.005341     -0.000423     -0.000638
      0.00000      0.00000      4.68792        -0.003450     -0.003765      0.002381
      4.68668      0.00000      7.81320         0.002819      0.002833     -0.001117
     -4.68668      0.00000      4.68792         0.003295     -0.000328      0.000361
     -4.68668      0.00000      7.81320         0.005756     -0.004566      0.000322
      4.68668      0.00000      4.68792         0.003295     -0.000322      0.000322
     -7.03002      2.34334      6.25056         0.003313     -0.007937     -0.017485
      2.34334      2.34334      3.12528         0.011320     -0.016008      0.011968
      2.34334      2.34334      6.25056         0.002887     -0.001644      0.005182
      2.34334      2.34334      9.37585        -0.000470      0.001753      0.000515
     -2.34334      2.34334      6.25056        -0.000254     -0.001605      0.000355
     -2.34334      2.34334      9.37585         0.002843      0.001489      0.005326
      7.03002      2.34334      6.25056         0.017180      0.021656      0.003167
     -2.34334      2.34334      3.12528        -0.002267      0.002207     -0.008720
      2.34334      7.03002     12.50113        -0.002616      0.002020     -0.008759
     -7.03002      7.03002      9.37585         0.017221      0.021858      0.003172
      2.34334      7.03002      6.25056         0.002760      0.001476      0.005415
      2.34334      7.03002      9.37585        -0.000354     -0.001632      0.000347
     -2.34334      7.03002      6.25056        -0.000379      0.001689      0.000479
     -2.34334      7.03002      9.37585         0.002966     -0.001672      0.005181
     -2.34334      7.03002     12.50113         0.011376     -0.015865      0.011992
      7.03002      7.03002      9.37585         0.003462     -0.008020     -0.017523
 -----------------------------------------------------------------------------------
    total drift:                               -0.000509     -0.000109      0.002772
```

## Frequencies at the wave vectors that the supercell holds, in THz

(0.000, 0.500, 0.500): 1.93 1.93 2.75 2.75 4.80 4.80 5.23 5.23 7.75 7.75 8.84 8.84 10.21 10.21 12.09 12.09 14.78 14.78

(0.500, 0.500, 0.500): 2.04 2.04 4.62 4.62 5.28 5.28 5.39 5.39 7.54 7.54 9.57 9.57 10.94 10.94 11.30 11.30 14.73 14.73

(0.250, −0.250, 0.250): 2.19 3.22 3.38 4.12 4.71 5.52 5.68 5.89 6.70 7.38 8.69 9.51 9.57 10.87 11.74 12.89 14.26 15.35

(0.000, 0.000, 0.500): 2.59 2.59 3.23 3.23 5.03 5.03 5.49 5.49 7.58 7.58 7.62 7.62 10.35 10.35 11.34 11.34 15.81 15.81

(0.500, 0.000, 0.500): 2.91 2.91 4.20 4.20 4.89 4.89 4.99 4.99 8.44 8.44 8.60 8.60 10.69 10.69 13.07 13.07 14.17 14.17

(0.500, 0.000, 0.000): 3.18 3.18 4.90 4.90 5.19 5.19 5.22 5.22 7.72 7.72 10.49 10.49 11.19 11.19 11.30 11.30 14.31 14.31

Further known sources of error: the electrons' incomplete convergence; the phonons' missing dipole–dipole term.
